# A search for the first reaction for SmEu: Yb8Sm4Eu15

Its self-consistent runs, the preliminary ones and those for corrections included. Energies and band edges depend on the program, functional, cutoff and k-points. Identical rows are listed once. VASP's pressures are less well converged than its energies
| Program | Functional | Cutoff (eV) | Cell | Å³/atom | k-points | Energy (eV) | Pressure (GPa) | Largest force (eV/Å) |
| --- | --- | --- | --- | --- | --- | --- | --- | --- |
| VASP | r2scan+rvv10 (spin, Sm 4f in the core) | 500 | Eu1Sm2 | 35.666 | 12 | −97.89092 |  | 0.0086 |
| VASP | r2scan+rvv10 (spin, Sm 4f in the core) | 600 | Eu1Sm2 | 35.166 | 12 | −97.91756 | −0.096 | 0.0012 |
| VASP | r2scan+rvv10 (spin, Sm 4f in the core) | 500 | Eu2Sm4 | 35.166 | 36 | −195.36555 |  | 0.0123 |
| VASP | r2scan+rvv10 (spin, Sm 4f in the core) | 500 | Eu1Sm2 | 35.166 | 38 | −97.89940 |  | 0.0725 |
| VASP | r2scan+rvv10 (spin, Sm 4f in the core) | 500 | Eu1Sm2 | 35.166 | 30 | −97.90371 |  | 0.1031 |
| VASP | r2scan+rvv10 (spin, Sm 4f in the core) | 500 | Eu2Sm4 | 35.166 | 26 | −195.54444 |  | 0.0842 |
| VASP | r2scan+rvv10 (spin, Sm 4f in the core) | 500 | Eu2Sm4 | 35.166 | 46 | −195.60677 |  | 0.0940 |
| VASP | r2scan+rvv10 (spin, Sm 4f in the core) | 600 | Eu1Sm2 | 35.166 | 108 | −97.91131 | 0.012 | 0.0948 |
| VASP | r2scan+rvv10 (spin, Sm 4f in the core) | 500 | Eu1Sm5 | 35.014 | 8 | −186.23915 |  | 0.0326 |
| VASP | r2scan+rvv10 (spin, Sm 4f in the core) | 600 | Eu1Sm5 | 34.356 | 12 | −186.34130 | −0.018 | 0.0014 |
| VASP | r2scan+rvv10 (spin, Sm 4f in the core) | 500 | Eu1Sm5 | 34.356 | 33 | −186.24967 |  | 0.0476 |
| VASP | r2scan+rvv10 (spin, Sm 4f in the core) | 500 | Eu1Sm5 | 34.356 | 33 | −186.24968 |  | 0.0484 |
| VASP | r2scan+rvv10 (spin, Sm 4f in the core) | 500 | Eu2Sm10 | 34.356 | 22 | −372.15587 |  | 0.0279 |
| VASP | r2scan+rvv10 (spin, Sm 4f in the core) | 500 | Eu2Sm10 | 34.356 | 37 | −372.31750 |  | 0.0765 |
| VASP | r2scan+rvv10 (spin, Sm 4f in the core) | 500 | Eu1Sm5 | 34.356 | 36 | −186.24033 |  | 0.0490 |
| VASP | r2scan+rvv10 (spin, Sm 4f in the core) | 500 | Eu2Sm10 | 34.356 | 22 | −372.15591 |  | 0.0278 |
| VASP | r2scan+rvv10 (spin, Sm 4f in the core) | 500 | Eu2Sm10 | 34.356 | 18 | −372.26944 |  | 0.0599 |
| VASP | r2scan+rvv10 (spin, Sm 4f in the core) | 500 | Eu2Sm10 | 34.356 | 28 | −372.27423 |  | 0.0721 |
| VASP | r2scan+rvv10 (spin, Sm 4f in the core) | 500 | Eu1Sm5 | 34.356 | 34 | −186.25075 |  | 0.0410 |
| VASP | r2scan+rvv10 (spin, Sm 4f in the core) | 600 | Eu1Sm5 | 34.356 | 50 | −186.26703 | 0.048 | 0.0277 |
| VASP | r2scan+rvv10 (spin, Sm 4f in the core) | 500 | Eu3Sm1 | 39.402 | 12 | −146.05512 |  | 0.1498 |
| VASP | r2scan+rvv10 (spin, Sm 4f in the core) | 600 | Eu3Sm1 | 38.455 | 15 | −146.14752 | −0.025 | 0.0044 |
| VASP | r2scan+rvv10 (spin, Sm 4f in the core) | 500 | Eu3Sm1 | 38.455 | 34 | −145.90218 |  | 0.2011 |
| VASP | r2scan+rvv10 (spin, Sm 4f in the core) | 500 | Eu3Sm1 | 38.455 | 34 | −146.09420 |  | 0.0124 |
| VASP | r2scan+rvv10 (spin, Sm 4f in the core) | 500 | Eu3Sm1 | 38.455 | 34 | −146.09421 |  | 0.0115 |
| VASP | r2scan+rvv10 (spin, Sm 4f in the core) | 500 | Eu3Sm1 | 38.455 | 34 | −145.90218 |  | 0.2018 |
| VASP | r2scan+rvv10 (spin, Sm 4f in the core) | 500 | Eu6Sm2 | 38.455 | 24 | −291.69761 |  | 0.2220 |
| VASP | r2scan+rvv10 (spin, Sm 4f in the core) | 500 | Eu6Sm2 | 38.455 | 24 | −291.94430 |  | 0.1120 |
| VASP | r2scan+rvv10 (spin, Sm 4f in the core) | 500 | Eu6Sm2 | 38.455 | 32 | −291.77984 |  | 0.2209 |
| VASP | r2scan+rvv10 (spin, Sm 4f in the core) | 500 | Eu3Sm1 | 38.455 | 42 | −146.09096 |  | 0.0129 |
| VASP | r2scan+rvv10 (spin, Sm 4f in the core) | 500 | Eu6Sm2 | 38.455 | 32 | −291.52572 |  | 0.1382 |
| VASP | r2scan+rvv10 (spin, Sm 4f in the core) | 600 | Eu3Sm1 | 38.455 | 135 | −146.13509 | 0.153 | 0.0131 |
| VASP | r2scan+rvv10 (spin, Sm 4f in the core) | 500 | Eu2Sm1 | 36.376 | 12 | −107.13414 |  | 0.1930 |
| VASP | r2scan+rvv10 (spin, Sm 4f in the core) | 600 | Eu2Sm1 | 37.135 | 12 | −107.20007 | −0.037 | 0.0012 |
| VASP | r2scan+rvv10 (spin, Sm 4f in the core) | 500 | Eu2Sm1 | 37.135 | 30 | −107.15657 |  | 0.0007 |
| VASP | r2scan+rvv10 (spin, Sm 4f in the core) | 500 | Eu2Sm1 | 37.135 | 30 | −107.15657 |  | 0.0011 |
| VASP | r2scan+rvv10 (spin, Sm 4f in the core) | 500 | Eu2Sm1 | 37.135 | 30 | −107.17422 |  | 0.6910 |
| VASP | r2scan+rvv10 (spin, Sm 4f in the core) | 500 | Eu4Sm2 | 37.135 | 27 | −213.79142 |  | 0.3040 |
| VASP | r2scan+rvv10 (spin, Sm 4f in the core) | 500 | Eu2Sm1 | 37.135 | 30 | −107.16801 |  | 0.0233 |
| VASP | r2scan+rvv10 (spin, Sm 4f in the core) | 500 | Eu4Sm2 | 37.135 | 21 | −214.07508 |  | 0.4329 |
| VASP | r2scan+rvv10 (spin, Sm 4f in the core) | 500 | Eu4Sm2 | 37.135 | 21 | −214.47768 |  | 0.1761 |
| VASP | r2scan+rvv10 (spin, Sm 4f in the core) | 500 | Eu4Sm2 | 37.135 | 21 | −214.07508 |  | 0.4332 |
| VASP | r2scan+rvv10 (spin, Sm 4f in the core) | 500 | Eu4Sm2 | 37.135 | 31 | −214.08137 |  | 0.2151 |
| VASP | r2scan+rvv10 (spin, Sm 4f in the core) | 600 | Eu2Sm1 | 37.755 | 12 | −107.32745 | 0.021 | 0.0053 |
| VASP | r2scan+rvv10 (spin, Sm 4f in the core) | 600 | Eu4Sm2 | 36.965 | 9 | −214.58765 | 0.060 | 0.0063 |
| VASP | r2scan+rvv10 (spin, Sm 4f in the core) | 600 | Eu2Sm1 | 37.755 | 106 | −107.33329 | −0.008 | 0.0183 |
| VASP | r2scan+rvv10 (spin, Sm 4f in the core) | 600 | Eu4Sm2 | 36.965 | 70 | −214.59796 | 0.073 | 0.0135 |
| VASP | r2scan+rvv10 (spin, Sm 4f in the core) | 500 | Eu2Sm1 | 37.755 | 30 | −107.07056 |  | 0.4719 |
| VASP | r2scan+rvv10 (spin, Sm 4f in the core) | 500 | Eu2Sm1 | 37.755 | 30 | −107.07056 |  | 0.4721 |
| VASP | r2scan+rvv10 (spin, Sm 4f in the core) | 500 | Eu2Sm1 | 37.755 | 30 | −107.30459 |  | 0.0208 |
| VASP | r2scan+rvv10 (spin, Sm 4f in the core) | 500 | Eu4Sm2 | 37.755 | 21 | −214.13430 |  | 0.2640 |
| VASP | r2scan+rvv10 (spin, Sm 4f in the core) | 500 | Eu2Sm1 | 37.755 | 30 | −107.08211 |  | 0.4797 |
| VASP | r2scan+rvv10 (spin, Sm 4f in the core) | 500 | Eu4Sm2 | 37.755 | 27 | −213.83906 |  | 0.3107 |
| VASP | r2scan+rvv10 (spin, Sm 4f in the core) | 500 | Sm6Eu2 | 36.098 | 6 | −254.49109 |  | 0.0908 |
| VASP | r2scan+rvv10 (spin, Sm 4f in the core) | 600 | Sm6Eu2 | 35.466 | 9 | −254.48066 | −0.066 | 0.0068 |
| VASP | r2scan+rvv10 (spin, Sm 4f in the core) | 500 | Sm6Eu2 | 35.466 | 20 | −254.42322 |  | 0.0113 |
| VASP | r2scan+rvv10 (spin, Sm 4f in the core) | 500 | Sm6Eu2 | 35.466 | 20 | −254.42321 |  | 0.0108 |
| VASP | r2scan+rvv10 (spin, Sm 4f in the core) | 500 | Sm6Eu2 | 35.466 | 20 | −254.38586 |  | 0.0558 |
| VASP | r2scan+rvv10 (spin, Sm 4f in the core) | 500 | Sm6Eu2 | 35.466 | 20 | −254.38586 |  | 0.0562 |
| VASP | r2scan+rvv10 (spin, Sm 4f in the core) | 500 | Sm12Eu4 | 35.466 | 12 | −509.14311 |  | 0.0898 |
| VASP | r2scan+rvv10 (spin, Sm 4f in the core) | 600 | Sm12Eu4 | 35.500 | 6 | −509.32362 | 0.024 | 0.0137 |
| VASP | r2scan+rvv10 (spin, Sm 4f in the core) | 600 | Sm12Eu4 | 35.500 | 19 | −509.27379 | 0.053 | 0.0283 |
| VASP | r2scan+rvv10 (spin, 4f in the core) | 500 | Sm1H2 | 13.080 | 10 | −38.62150 |  | 0.0000 |
| VASP | r2scan+rvv10 (spin, 4f in the core) | 600 | Sm1H2 | 12.867 | 16 | −38.66918 | 0.012 | 0.0000 |
| VASP | r2scan+rvv10 (spin, 4f in the core) | 500 | Sm1H2 | 12.867 | 35 | −38.65751 |  | 0.0000 |
| VASP | r2scan+rvv10 (4f in the core) | 500 | Sm1H2 | 12.867 | 35 | −38.65708 |  | 0.0000 |
| VASP | r2scan+rvv10 (4f in the core) | 600 | Sm1H2 | 12.867 | 104 | −38.66533 | −0.041 | 0.0000 |
